# Searches of neighbouring compositions: Sr6Eu3Mn2CoCl24

DFT here is VASP in r²SCAN+rVV10. “The potential” is a learned interatomic potential.

Sr2CoCl6, as DFT relaxed it:
P21/c; a 6.362, b 7.488, c 11.021, α 90.0, β 123.9, γ 90.0
Sr 4e 0.215 0.109 0.255
Co 2b 0.500 0.500 0.500
Cl 4e 0.354 0.477 0.249
Cl 4e 0.127 0.335 0.448
Cl 4e 0.291 0.797 0.446
Sr has 8 Cl at 2.90–3.14 Å; Co has 6 Cl at 2.39–2.49 Å.

The relaxation of Sr2CoCl6 on the coarser k-mesh, printed by the script:
step   energy/eV  volume/Å³  force/(eV/Å)  pressure/GPa  cycles
   1  -216.26853    436.265        0.0785           0.1       5
   2  -216.25264    427.595        0.0706         0.825      22
   3   -216.2776    435.699        0.0115         0.089      19

VASP's OSZICAR for Sr2CoCl6, on the final 4×3×3 k-mesh:
       N       E                     dE             d eps       ncg     rms          rms(c)
DAV:   1     0.158628462622E+04    0.15863E+04   -0.85574E+04 11224   0.210E+03
DAV:   2    -0.230458849136E+02   -0.16093E+04   -0.15199E+04 10360   0.732E+02
DAV:   3    -0.265600299217E+03   -0.24255E+03   -0.24040E+03 11256   0.292E+02
DAV:   4    -0.279947947246E+03   -0.14348E+02   -0.14163E+02 10488   0.618E+01
DAV:   5    -0.280915918253E+03   -0.96797E+00   -0.94181E+00 10944   0.181E+01
DAV:   6    -0.281035256035E+03   -0.11934E+00   -0.11432E+00  9840   0.400E+00    0.365E+01
DAV:   7    -0.216277550475E+03    0.64758E+02   -0.16621E+02 10256   0.181E+02    0.155E+01
DAV:   8    -0.216671481105E+03   -0.39393E+00   -0.10142E+01 10888   0.657E+01    0.131E+01
DAV:   9    -0.216454960569E+03    0.21652E+00   -0.11732E+00 10576   0.190E+01    0.108E+01
DAV:  10    -0.216033941934E+03    0.42102E+00   -0.32570E+00  9928   0.273E+01    0.513E+00
DAV:  11    -0.216142405694E+03   -0.10846E+00   -0.89275E-01 10112   0.720E+00    0.292E+00
DAV:  12    -0.216166652076E+03   -0.24246E-01   -0.54511E-02 10752   0.216E+00    0.307E+00
DAV:  13    -0.216171332550E+03   -0.46805E-02   -0.81785E-03 10424   0.286E+00    0.262E+00
DAV:  14    -0.216242187288E+03   -0.70855E-01   -0.33507E-01 10120   0.871E+00    0.468E+00
DAV:  15    -0.216242312572E+03   -0.12528E-03   -0.49632E-02 10520   0.774E+00    0.266E+00
DAV:  16    -0.216242125549E+03    0.18702E-03   -0.52168E-03  9842   0.535E-01    0.286E+00
DAV:  17    -0.216242107110E+03    0.18439E-04   -0.34211E-04  9552   0.381E-01    0.264E+00
DAV:  18    -0.216248457887E+03   -0.63508E-02   -0.52303E-02  9976   0.494E+00    0.652E-01
DAV:  19    -0.216255069934E+03   -0.66120E-02   -0.68485E-02 10836   0.376E+00    0.127E+00
DAV:  20    -0.216257387200E+03   -0.23173E-02   -0.27751E-02 10296   0.402E+00    0.585E-01
DAV:  21    -0.216259149470E+03   -0.17623E-02   -0.60073E-03 10608   0.936E-01    0.317E-01
DAV:  22    -0.216259771761E+03   -0.62229E-03   -0.64021E-03 10248   0.117E+00    0.119E+00
DAV:  23    -0.216261086175E+03   -0.13144E-02   -0.37553E-03  9680   0.730E-01    0.120E+00
DAV:  24    -0.216262354827E+03   -0.12687E-02   -0.47225E-03  9128   0.801E-01    0.119E+00
DAV:  25    -0.216263576995E+03   -0.12222E-02   -0.52210E-03  9076   0.804E-01    0.109E+00
DAV:  26    -0.216265757085E+03   -0.21801E-02   -0.31521E-02  9928   0.184E+00    0.123E+00
DAV:  27    -0.216268344232E+03   -0.25871E-02   -0.46624E-02 10040   0.235E+00    0.115E+00
DAV:  28    -0.216270578742E+03   -0.22345E-02   -0.35765E-02 10138   0.210E+00    0.101E+00
DAV:  29    -0.216272473743E+03   -0.18950E-02   -0.69941E-02 10416   0.285E+00    0.724E-01
DAV:  30    -0.216274585273E+03   -0.21115E-02   -0.61523E-03 10160   0.790E-01    0.628E-01
DAV:  31    -0.216272008079E+03    0.25772E-02   -0.17599E-01 10184   0.476E+00    0.239E-01
DAV:  32    -0.216272751918E+03   -0.74384E-03   -0.12995E-01  9972   0.415E+00    0.190E-01
DAV:  33    -0.216276084819E+03   -0.33329E-02   -0.61444E-02  9460   0.262E+00    0.178E-01
DAV:  34    -0.216276841316E+03   -0.75650E-03   -0.96469E-03  9676   0.103E+00    0.120E-01
DAV:  35    -0.216276937035E+03   -0.95719E-04   -0.12820E-03  9206   0.433E-01    0.110E-01
DAV:  36    -0.216276944112E+03   -0.70766E-05   -0.29146E-02  9640   0.181E+00    0.116E-01
DAV:  37    -0.216277285271E+03   -0.34116E-03   -0.10738E-02  9996   0.112E+00    0.867E-02
DAV:  38    -0.216277677390E+03   -0.39212E-03   -0.69400E-04  8460   0.277E-01    0.565E-02
DAV:  39    -0.216277745216E+03   -0.67826E-04   -0.75189E-05  5988   0.144E-01    0.242E-02
DAV:  40    -0.216277753541E+03   -0.83246E-05   -0.10222E-04  4364   0.122E-01    0.256E-02
DAV:  41    -0.216277764223E+03   -0.10682E-04   -0.67642E-05  3884   0.115E-01    0.198E-02
DAV:  42    -0.216277767799E+03   -0.35761E-05   -0.39787E-05  3876   0.831E-02
   1 F= -.21627777E+03 E0= -.21627777E+03  d E =-.141985E-31  mag=     6.0000

Sr4MnCl10, as DFT relaxed it:
P-1; a 6.719, b 7.420, c 8.419, α 96.0, β 111.1, γ 90.2
Sr 2i 0.172 0.440 0.298
Sr 2i 0.614 0.917 0.281
Mn 1a 0.000 0.000 0.000
Cl 2i 0.433 0.756 0.506
Cl 2i 0.191 0.705 0.054
Cl 2i 0.660 0.822 0.940
Cl 2i 0.034 0.066 0.312
Cl 2i 0.213 0.429 0.670
Sr has 8 Cl at 2.83–3.38 Å; Mn has 6 Cl at 2.50–2.55 Å.

The relaxation of Sr4MnCl10 on the coarser k-mesh, printed by the script:
step   energy/eV  volume/Å³  force/(eV/Å)  pressure/GPa  cycles
   1  -191.56242    387.549        0.0453         0.336      24
   2  -191.55376    395.349        0.0423        -0.301      14
   3  -191.56713     389.18        0.0031         0.073      14

VASP's OSZICAR for Sr4MnCl10, on the final 4×3×3 k-mesh:
       N       E                     dE             d eps       ncg     rms          rms(c)
DAV:   1     0.104113360733E+04    0.10411E+04   -0.63387E+04  9224   0.159E+03
DAV:   2    -0.115735218172E+03   -0.11569E+04   -0.11041E+04 10972   0.478E+02
DAV:   3    -0.236493535946E+03   -0.12076E+03   -0.12000E+03 10744   0.165E+02
DAV:   4    -0.239976270609E+03   -0.34827E+01   -0.34647E+01 10096   0.245E+01
DAV:   5    -0.240192998685E+03   -0.21673E+00   -0.21617E+00  9744   0.524E+00
DAV:   6    -0.240206127687E+03   -0.13129E-01   -0.13105E-01 10896   0.162E+00    0.200E+01
DAV:   7    -0.193700256387E+03    0.46506E+02   -0.19176E+01 10328   0.404E+01    0.859E+00
DAV:   8    -0.192255742150E+03    0.14445E+01   -0.31117E+00 10640   0.158E+01    0.119E+01
DAV:   9    -0.191979301106E+03    0.27644E+00   -0.51116E-01 10264   0.458E+00    0.104E+01
DAV:  10    -0.191573709712E+03    0.40559E+00   -0.73409E-01 10392   0.643E+00    0.621E+00
DAV:  11    -0.191518003381E+03    0.55706E-01   -0.83134E-01 10024   0.451E+00    0.184E+00
DAV:  12    -0.191552843666E+03   -0.34840E-01   -0.11747E-01 10136   0.401E+00    0.163E+00
DAV:  13    -0.191564297888E+03   -0.11454E-01   -0.17038E-02  9560   0.700E-01    0.151E+00
DAV:  14    -0.191567071237E+03   -0.27733E-02   -0.87521E-03 10152   0.202E+00    0.879E-01
DAV:  15    -0.191567525809E+03   -0.45457E-03   -0.12812E-03  9880   0.343E-01    0.327E-01
DAV:  16    -0.191567587389E+03   -0.61580E-04   -0.83755E-04 10528   0.645E-01    0.118E-01
DAV:  17    -0.191567589010E+03   -0.16209E-05   -0.25274E-04  9220   0.987E-02    0.648E-02
DAV:  18    -0.191567560609E+03    0.28401E-04   -0.71055E-05 10088   0.838E-02    0.435E-02
DAV:  19    -0.191567512202E+03    0.48408E-04   -0.32404E-05  9412   0.562E-02    0.471E-02
DAV:  20    -0.191567519989E+03   -0.77869E-05   -0.31553E-06  5188   0.236E-02    0.132E-02
DAV:  21    -0.191567517562E+03    0.24266E-05   -0.33534E-06  5632   0.313E-02
   1 F= -.19156752E+03 E0= -.19156752E+03  d E =-.212158E-16  mag=     5.0000

Eu2MnCl6, as DFT relaxed it:
P21/c; a 6.392, b 7.483, c 11.045, α 90.0, β 123.9, γ 90.0
Eu 4e 0.214 0.110 0.755
Mn 2d 0.500 0.500 0.000
Cl 4e 0.285 0.805 0.943
Cl 4e 0.115 0.332 0.943
Cl 4e 0.638 0.970 0.757
Eu has 8 Cl at 2.88–3.16 Å; Mn has 6 Cl at 2.46–2.55 Å.

The relaxation of Eu2MnCl6 on the coarser k-mesh, printed by the script:
step   energy/eV  volume/Å³  force/(eV/Å)  pressure/GPa  cycles
   1  -300.35371    445.171         0.027        -0.379      48
   2  -300.36168    436.323        0.0259         0.268      28
   3  -300.36597      438.7        0.0356         0.085      28
   4  -300.36581    439.167        0.0294         0.049      26
   5  -300.36632    438.748        0.0048         0.113      28

VASP's OSZICAR for Eu2MnCl6, on the final 4×3×3 k-mesh:
       N       E                     dE             d eps       ncg     rms          rms(c)
DAV:   1     0.284509107199E+04    0.28451E+04   -0.80212E+04  8080   0.178E+03
DAV:   2     0.395177298763E+03   -0.24499E+04   -0.22405E+04  9256   0.568E+02
DAV:   3    -0.247229619194E+03   -0.64241E+03   -0.58379E+03 12896   0.319E+02
DAV:   4    -0.332912364880E+03   -0.85683E+02   -0.83018E+02 15504   0.135E+02
DAV:   5    -0.336953524025E+03   -0.40412E+01   -0.38667E+01 15160   0.297E+01
DAV:   6    -0.337350433944E+03   -0.39691E+00   -0.37847E+00 15616   0.874E+00    0.827E+01
DAV:   7    -0.296083132277E+03    0.41267E+02   -0.89453E+01 14072   0.812E+01    0.452E+01
DAV:   8    -0.299802794440E+03   -0.37197E+01   -0.76017E+00 13848   0.311E+01    0.320E+01
DAV:   9    -0.300151647615E+03   -0.34885E+00   -0.34746E+00 13976   0.185E+01    0.298E+01
DAV:  10    -0.300182880592E+03   -0.31233E-01   -0.14142E+00 14264   0.604E+00    0.171E+01
DAV:  11    -0.300310833323E+03   -0.12795E+00   -0.83869E-01 13464   0.493E+00    0.800E+00
DAV:  12    -0.300301406657E+03    0.94267E-02   -0.64745E-01 14192   0.487E+00    0.418E+00
DAV:  13    -0.300328451701E+03   -0.27045E-01   -0.22139E-01 15656   0.219E+00    0.124E+00
DAV:  14    -0.300337376166E+03   -0.89245E-02   -0.12647E-01 15504   0.119E+00    0.711E-01
DAV:  15    -0.300344878538E+03   -0.75024E-02   -0.86328E-02 15656   0.856E-01    0.818E-01
DAV:  16    -0.300350524096E+03   -0.56456E-02   -0.59435E-02 15584   0.696E-01    0.740E-01
DAV:  17    -0.300354401625E+03   -0.38775E-02   -0.42439E-02 15672   0.577E-01    0.540E-01
DAV:  18    -0.300357378452E+03   -0.29768E-02   -0.30741E-02 15560   0.461E-01    0.264E-01
DAV:  19    -0.300359544590E+03   -0.21661E-02   -0.22345E-02 15680   0.391E-01    0.143E-01
DAV:  20    -0.300361103628E+03   -0.15590E-02   -0.16305E-02 15680   0.316E-01    0.947E-02
DAV:  21    -0.300362385595E+03   -0.12820E-02   -0.12354E-02 15440   0.262E-01    0.515E-02
DAV:  22    -0.300363335861E+03   -0.95027E-03   -0.94495E-03 14096   0.222E-01    0.504E-02
DAV:  23    -0.300364051592E+03   -0.71573E-03   -0.71656E-03 12056   0.190E-01    0.631E-02
DAV:  24    -0.300364611649E+03   -0.56006E-03   -0.55229E-03 11200   0.164E-01    0.671E-02
DAV:  25    -0.300365047503E+03   -0.43585E-03   -0.43420E-03 10712   0.159E-01    0.687E-02
DAV:  26    -0.300365372104E+03   -0.32460E-03   -0.33079E-03  9048   0.128E-01    0.731E-02
DAV:  27    -0.300365610804E+03   -0.23870E-03   -0.24919E-03  8440   0.114E-01    0.639E-02
DAV:  28    -0.300365794221E+03   -0.18342E-03   -0.19307E-03  7960   0.953E-02    0.631E-02
DAV:  29    -0.300365935516E+03   -0.14129E-03   -0.15001E-03  7768   0.853E-02    0.675E-02
DAV:  30    -0.300366044513E+03   -0.10900E-03   -0.11572E-03  7352   0.739E-02    0.716E-02
DAV:  31    -0.300366127888E+03   -0.83375E-04   -0.89729E-04  7040   0.667E-02    0.761E-02
DAV:  32    -0.300366191300E+03   -0.63412E-04   -0.69957E-04  6792   0.597E-02    0.790E-02
DAV:  33    -0.300366240630E+03   -0.49330E-04   -0.54857E-04  6512   0.546E-02    0.821E-02
DAV:  34    -0.300366278491E+03   -0.37861E-04   -0.43189E-04  6288   0.493E-02    0.850E-02
DAV:  35    -0.300366308365E+03   -0.29874E-04   -0.34096E-04  6360   0.456E-02    0.891E-02
DAV:  36    -0.300366332090E+03   -0.23725E-04   -0.27396E-04  6064   0.433E-02    0.955E-02
DAV:  37    -0.300366351171E+03   -0.19081E-04   -0.22224E-04  6456   0.417E-02    0.106E-01
DAV:  38    -0.300366364046E+03   -0.12875E-04   -0.17684E-04  6024   0.428E-02    0.113E-01
DAV:  39    -0.300366373537E+03   -0.94913E-05   -0.13904E-04  5728   0.370E-02    0.115E-01
DAV:  40    -0.300366380580E+03   -0.70426E-05   -0.10925E-04  5528   0.355E-02    0.115E-01
DAV:  41    -0.300366387023E+03   -0.64431E-05   -0.89226E-05  5336   0.300E-02    0.112E-01
DAV:  42    -0.300366391102E+03   -0.40791E-05   -0.71553E-05  5200   0.311E-02    0.109E-01
DAV:  43    -0.300366395060E+03   -0.39576E-05   -0.54686E-05  5120   0.264E-02    0.107E-01
DAV:  44    -0.300366394511E+03    0.54944E-06   -0.48923E-05  5064   0.318E-02
   1 F= -.30036639E+03 E0= -.30036639E+03  d E =-.638218E-20  mag=    38.0000

SrEuMnCl6, as DFT relaxed it:
P21; a 6.419, b 7.520, c 9.210, α 90.0, β 91.5, γ 90.0
Sr 2a 0.290 0.891 0.505
Eu 2a 0.210 0.110 0.995
Mn 2a 0.250 0.500 0.752
Cl 2a 0.630 0.969 0.993
Cl 2a 0.593 0.697 0.305
Cl 2a 0.578 0.668 0.696
Cl 2a 0.136 0.529 0.495
Cl 2a 0.092 0.804 0.808
Cl 2a 0.077 0.832 0.192
Sr has 8 Cl at 2.90–3.19 Å; Eu has 8 Cl at 2.89–3.15 Å; Mn has 6 Cl at 2.46–2.56 Å.

The relaxation of SrEuMnCl6 on the coarser k-mesh, printed by the script:
step   energy/eV  volume/Å³  force/(eV/Å)  pressure/GPa  cycles
   1  -262.22345    447.503        0.0573        -0.116      42
   2  -262.21859    438.608        0.0549         0.575      29
   3  -262.23045    444.292        0.0258         0.067      25
   4  -262.23046    444.219        0.0244         0.088      26
   5  -262.23062    444.452        0.0036          0.07      27

VASP's OSZICAR for SrEuMnCl6, on the final 4×3×3 k-mesh:
       N       E                     dE             d eps       ncg     rms          rms(c)
DAV:   1     0.266930369730E+04    0.26693E+04   -0.75258E+04  7248   0.173E+03
DAV:   2     0.238742893790E+03   -0.24306E+04   -0.22729E+04 10504   0.666E+02
DAV:   3    -0.266787167897E+03   -0.50553E+03   -0.48248E+03 12008   0.345E+02
DAV:   4    -0.307449852121E+03   -0.40663E+02   -0.40055E+02 13256   0.104E+02
DAV:   5    -0.309283163761E+03   -0.18333E+01   -0.17649E+01 12696   0.221E+01
DAV:   6    -0.309554584062E+03   -0.27142E+00   -0.26422E+00 13360   0.829E+00    0.578E+01
DAV:   7    -0.261087515553E+03    0.48467E+02   -0.47910E+01 11928   0.698E+01    0.314E+01
DAV:   8    -0.262401846926E+03   -0.13143E+01   -0.50861E+00 12496   0.153E+01    0.235E+01
DAV:   9    -0.262204799030E+03    0.19705E+00   -0.16940E+00 12488   0.653E+00    0.224E+01
DAV:  10    -0.262115700103E+03    0.89099E-01   -0.88150E-01 11912   0.580E+00    0.124E+01
DAV:  11    -0.262212777947E+03   -0.97078E-01   -0.11644E+00 11552   0.573E+00    0.843E+00
DAV:  12    -0.262232972619E+03   -0.20195E-01   -0.28161E-01 12656   0.265E+00    0.600E+00
DAV:  13    -0.262219406090E+03    0.13567E-01   -0.26311E-01 12544   0.304E+00    0.233E+00
DAV:  14    -0.262214688720E+03    0.47174E-02   -0.10866E-01 12360   0.157E+00    0.152E+00
DAV:  15    -0.262218716677E+03   -0.40280E-02   -0.54150E-02 13168   0.791E-01    0.109E+00
DAV:  16    -0.262222007607E+03   -0.32909E-02   -0.33159E-02 13296   0.656E-01    0.773E-01
DAV:  17    -0.262224381793E+03   -0.23742E-02   -0.23881E-02 13384   0.485E-01    0.351E-01
DAV:  18    -0.262226020067E+03   -0.16383E-02   -0.17749E-02 13392   0.353E-01    0.124E-01
DAV:  19    -0.262227288847E+03   -0.12688E-02   -0.13366E-02 13336   0.270E-01    0.111E-01
DAV:  20    -0.262228234774E+03   -0.94593E-03   -0.10062E-02 11992   0.247E-01    0.731E-02
DAV:  21    -0.262228980785E+03   -0.74601E-03   -0.75834E-03 12672   0.192E-01    0.431E-02
DAV:  22    -0.262229534275E+03   -0.55349E-03   -0.53830E-03 10696   0.174E-01    0.376E-02
DAV:  23    -0.262229903025E+03   -0.36875E-03   -0.36748E-03  9528   0.143E-01    0.467E-02
DAV:  24    -0.262230182627E+03   -0.27960E-03   -0.27990E-03  8296   0.121E-01    0.254E-02
DAV:  25    -0.262230389370E+03   -0.20674E-03   -0.20624E-03  7608   0.108E-01    0.235E-02
DAV:  26    -0.262230549335E+03   -0.15997E-03   -0.16018E-03  7112   0.917E-02    0.267E-02
DAV:  27    -0.262230673235E+03   -0.12390E-03   -0.12343E-03  6736   0.824E-02    0.312E-02
DAV:  28    -0.262230765406E+03   -0.92171E-04   -0.93894E-04  6744   0.730E-02    0.345E-02
DAV:  29    -0.262230834283E+03   -0.68878E-04   -0.72434E-04  6360   0.639E-02    0.382E-02
DAV:  30    -0.262230881986E+03   -0.47703E-04   -0.51295E-04  6248   0.584E-02    0.408E-02
DAV:  31    -0.262230917046E+03   -0.35060E-04   -0.37607E-04  5920   0.506E-02    0.434E-02
DAV:  32    -0.262230944454E+03   -0.27408E-04   -0.29139E-04  5624   0.470E-02    0.459E-02
DAV:  33    -0.262230964938E+03   -0.20484E-04   -0.22947E-04  5400   0.417E-02    0.476E-02
DAV:  34    -0.262230980201E+03   -0.15262E-04   -0.17473E-04  5304   0.390E-02    0.496E-02
DAV:  35    -0.262230992495E+03   -0.12294E-04   -0.12237E-04  5424   0.364E-02    0.573E-02
DAV:  36    -0.262230998814E+03   -0.63197E-05   -0.88007E-05  5064   0.321E-02    0.566E-02
DAV:  37    -0.262230999764E+03   -0.94921E-06   -0.66960E-05  4968   0.303E-02    0.503E-02
DAV:  38    -0.262230994230E+03    0.55339E-05   -0.47316E-05  5368   0.296E-02    0.402E-02
DAV:  39    -0.262230996412E+03   -0.21826E-05   -0.33763E-05  4840   0.242E-02
   1 F= -.26223100E+03 E0= -.26223100E+03  d E =-.630822E-22  mag=    24.0000

CoCl2, as DFT relaxed it:
R-3m; a 3.526, b 3.526, c 17.127, α 90.0, β 90.0, γ 120.0
Co 3a 0.000 0.000 0.000
Cl 6c 0.333 0.667 0.923
Co has 6 Cl at 2.43 Å.

The relaxation of CoCl2 on the coarser k-mesh, printed by the script:
step  energy/eV  volume/Å³  force/(eV/Å)  pressure/GPa  cycles
   1  -28.55787     69.748        0.0194        -1.039      22
   2  -28.56741     68.358        0.0415        -0.822      14
   3  -28.58964     65.044        0.0726        -0.465      14
   4  -28.60103     61.852        0.0735         0.123      15
   5   -28.6015     61.256        0.0209         0.114      13
   6  -28.60182     61.479        0.0038         0.051      12

VASP's OSZICAR for CoCl2, on the final 8×8×4 k-mesh:
       N       E                     dE             d eps       ncg     rms          rms(c)
DAV:   1     0.261633948782E+03    0.26163E+03   -0.17076E+04 12336   0.196E+03
DAV:   2    -0.190480326973E+02   -0.28068E+03   -0.26130E+03 11568   0.597E+02
DAV:   3    -0.400948611330E+02   -0.21047E+02   -0.20880E+02 11816   0.151E+02
DAV:   4    -0.407999326076E+02   -0.70507E+00   -0.70449E+00 10536   0.206E+01
DAV:   5    -0.408380341500E+02   -0.38102E-01   -0.38090E-01  9896   0.449E+00
DAV:   6    -0.408422207403E+02   -0.41866E-02   -0.41864E-02 11080   0.198E+00    0.178E+01
DAV:   7    -0.279911876938E+02    0.12851E+02   -0.20166E+01 10424   0.177E+02    0.523E+00
DAV:   8    -0.282651521497E+02   -0.27396E+00   -0.13142E+00 11808   0.160E+01    0.519E+00
DAV:   9    -0.284374746479E+02   -0.17232E+00   -0.46682E-01 10776   0.142E+01    0.397E+00
DAV:  10    -0.285376478831E+02   -0.10017E+00   -0.63217E-01 11232   0.216E+01    0.195E+00
DAV:  11    -0.285922363107E+02   -0.54588E-01   -0.97792E-02 11000   0.103E+01    0.104E+00
DAV:  12    -0.285974018996E+02   -0.51656E-02   -0.74755E-03 11800   0.244E+00    0.810E-01
DAV:  13    -0.286014750609E+02   -0.40732E-02   -0.16988E-02 10768   0.609E+00    0.187E-01
DAV:  14    -0.286018901358E+02   -0.41507E-03   -0.20728E-03 11632   0.157E+00    0.115E-01
DAV:  15    -0.286021226276E+02   -0.23249E-03   -0.84846E-04 11480   0.109E+00    0.516E-02
DAV:  16    -0.286021010125E+02    0.21615E-04   -0.80612E-05 11376   0.380E-01    0.256E-02
DAV:  17    -0.286020977399E+02    0.32726E-05   -0.12313E-05 11400   0.152E-01    0.996E-03
DAV:  18    -0.286021029061E+02   -0.51662E-05   -0.88009E-06 11008   0.103E-01    0.416E-03
DAV:  19    -0.286021020262E+02    0.87988E-06   -0.37022E-07  5608   0.280E-02
   1 F= -.28602102E+02 E0= -.28602102E+02  d E =-.178026E-13  mag=     3.0000

The lowest states of the two searches for Sr2CoCl6, in the potential:
group  atoms  Å³/atom  meV/atom
P21/c     18    24.24       0.0
P21/c     18    24.24       0.0
Ccce      18    25.77      22.2
Ccce      18    25.77      22.2
P-1       18    26.28      23.1
P-1       18    26.28      23.1
P21/c     18    23.91      26.6
P21       18    26.29      29.9
P21       18    26.28      29.9
P-1       18    25.54      30.8
P-1       18    25.57      30.8
P1        18    25.86      31.0

The lowest of them:
P21/c; a 6.406, b 7.464, c 11.010, α 90.0, β 124.0, γ 90.0
Sr 4e 0.217 0.608 0.755
Co 2b 0.500 0.000 0.000
Cl 4e 0.357 0.974 0.748
Cl 4e 0.127 0.835 0.947
Cl 4e 0.288 0.297 0.945
Sr has 8 Cl at 2.89–3.14 Å; Co has 6 Cl at 2.39–2.49 Å.

The lowest states of the two searches for Eu2MnCl6, in the potential:
group  atoms  Å³/atom  meV/atom
P21/c     18    24.73       0.0
P21/c     18    24.73       0.0
P21/c     18    24.45       8.4
P21/c     18    24.45       8.4
C2/c      18    25.76      15.5
C2/c      18    25.76      15.5
Ccce      18    26.10      15.5
Ccce      18    26.09      15.5
P-1       18    25.95      16.5
P-1       18    25.94      16.5
P-1       18    26.11      17.2
P-1       18    26.11      17.2

The lowest of them:
P21/c; a 6.469, b 7.497, c 11.081, α 90.0, β 124.1, γ 90.0
Eu 4e 0.217 0.609 0.254
Mn 2d 0.500 0.000 0.500
Cl 4e 0.284 0.303 0.443
Cl 4e 0.118 0.832 0.443
Cl 4e 0.637 0.469 0.257
Eu has 8 Cl at 2.88–3.16 Å; Mn has 6 Cl at 2.47–2.56 Å.

The lowest states of the two searches for SrEuMnCl6, in the potential:
group  atoms  Å³/atom  meV/atom
P21       18    24.86       0.0
P21       18    24.85       0.0
P-1       18    24.86       0.4
P-1       18    24.86       0.4
Pc        18    24.86       0.8
Pc        18    24.86       0.8
Pc        18    24.59      11.0
Pc        18    24.59      11.0
P-1       18    24.60      12.0
Aea2      18    26.22      15.7
Aea2      18    26.21      15.8
Cc        18    25.89      15.9

The lowest of them:
P21; a 6.467, b 7.520, c 9.206, α 90.0, β 91.7, γ 90.0
Sr 2a 0.288 0.891 0.505
Eu 2a 0.213 0.109 0.995
Mn 2a 0.250 0.500 0.750
Cl 2a 0.630 0.968 0.993
Cl 2a 0.592 0.697 0.307
Cl 2a 0.576 0.667 0.694
Cl 2a 0.132 0.532 0.494
Cl 2a 0.092 0.803 0.808
Cl 2a 0.075 0.833 0.192
Sr has 8 Cl at 2.89–3.18 Å; Eu has 8 Cl at 2.88–3.17 Å; Mn has 6 Cl at 2.47–2.56 Å.

The lowest states of the two searches for SrCoCl4, in the potential:
group   atoms  Å³/atom  meV/atom
I41/a      12    24.84       0.0
I41/a      12    24.84       0.0
Pnna       24    25.36       6.1
Pnna       24    25.36       6.1
P4/nbm     12    24.59       8.1
P4/nbm     12    24.60       8.1
Pbcn       24    25.26       9.0
Pbcn       24    25.26       9.0
P2/c       24    25.52      10.6
P2/c       24    25.52      10.6
C2/m       12    25.44      10.8
C2/m       12    25.45      10.8

The lowest of them:
I41/a (origin choice 1); a 6.481, b 6.481, c 14.193, α 90.0, β 90.0, γ 90.0
Sr 4a 0.000 0.500 0.250
Co 4b 0.000 0.000 0.500
Cl 16f 0.841 0.259 0.417
Sr has 8 Cl at 2.95–3.02 Å; Co has 4 Cl at 2.29 Å.

The lowest states of the two searches for SrMnCl4, in the potential:
group   atoms  Å³/atom  meV/atom
Pca21      24    24.86       0.0
I41/a      12    25.76       2.1
I41/a      12    25.75       2.1
C2/m       12    25.21       6.7
C2/m       12    25.22       6.7
P4/nbm     12    25.46       6.8
P4/nbm     12    25.46       6.8
P2/c       12    24.96       7.3
P2/c       12    24.96       7.3
Pbcn       24    26.95       7.7
Pbcn       24    26.95       7.7
P-1        24    25.21       9.7

The lowest of them:
Pca21; a 6.934, b 12.715, c 6.768, α 90.0, β 90.0, γ 90.0
Sr 4a 0.514 0.364 0.051
Mn 4a 0.096 0.113 0.943
Cl 4a 0.263 0.496 0.299
Cl 4a 0.669 0.233 0.363
Cl 4a 0.177 0.233 0.243
Cl 4a 0.382 0.016 0.110
Sr has 8 Cl at 2.89–3.15 Å; Mn has 6 Cl at 2.45–2.59 Å.

The lowest states of the two searches for EuMnCl4, in the potential:
group   atoms  Å³/atom  meV/atom
I41/a      12    25.59       0.0
I41/a      12    25.60       0.0
Iba2       24    24.70       2.3
C2/m       12    25.04       5.0
C2/m       12    25.04       5.0
P4/nbm     12    25.29       5.2
P4/nbm     12    25.29       5.2
P2/c       12    24.78       5.2
P2/c       12    24.78       5.2
P-1        24    24.89       5.9
P-1        24    24.89       5.9
P-1        24    24.97       6.2

The lowest of them:
I41/a (origin choice 1); a 6.599, b 6.599, c 14.103, α 90.0, β 90.0, γ 90.0
Eu 4b 0.000 0.000 0.500
Mn 4a 0.500 0.500 0.500
Cl 16f 0.169 0.237 0.336
Eu has 8 Cl at 2.95–3.01 Å; Mn has 4 Cl at 2.39 Å.

The lowest states of the two searches for Sr4MnCl10, in the potential:
group  atoms  Å³/atom  meV/atom
P-1       15    25.84       0.0
P-1       15    25.84       0.0
C2/c      30    26.87       7.3
P-1       30    24.88       7.7
P-1       30    24.88       7.7
P2/c      30    26.68       8.1
P-1       30    25.48      12.2
P1        30    26.81      12.6
P1        30    26.85      14.8
P-1       30    27.27      20.5
P-1       30    26.97      20.9
P-1       30    25.88      21.1

The lowest of them:
P-1; a 6.738, b 7.387, c 8.399, α 96.0, β 111.1, γ 90.2
Sr 2i 0.171 0.441 0.299
Sr 2i 0.615 0.917 0.281
Mn 1a 0.000 0.000 0.000
Cl 2i 0.436 0.757 0.506
Cl 2i 0.191 0.704 0.055
Cl 2i 0.659 0.822 0.939
Cl 2i 0.032 0.067 0.312
Cl 2i 0.211 0.429 0.670
Sr has 8 Cl at 2.82–3.38 Å; Mn has 6 Cl at 2.50–2.54 Å.

The lowest states of the two searches for Sr4CoCl10, in the potential:
group  atoms  Å³/atom  meV/atom
P-1       15    25.49       0.0
P-1       15    25.50       0.0
P-1       30    26.86       7.9
P1        60    26.67      11.5
C2        30    26.86      11.8
P21       30    26.85      11.8
P1        30    26.80      15.7
Cc        30    26.80      15.7
P-1       30    25.09      17.8
P1        30    26.53      18.2
P-1       30    25.63      21.6
C2        15    27.00      25.0

The lowest of them:
P-1; a 6.698, b 7.357, c 8.358, α 96.1, β 110.8, γ 90.3
Sr 2i 0.671 0.440 0.297
Sr 2i 0.113 0.918 0.279
Co 1d 0.500 0.000 0.000
Cl 2i 0.288 0.572 0.330
Cl 2i 0.168 0.825 0.941
Cl 2i 0.532 0.063 0.305
Cl 2i 0.065 0.244 0.494
Cl 2i 0.312 0.289 0.946
Sr has 7 or 8 Cl at 2.82–3.14 Å; Co has 6 Cl at 2.43–2.47 Å.
